# Ordering by a cluster expansion and Monte Carlo: Ti6Sn2PbBr36

DFT here is VASP in r²SCAN+rVV10.

## The cells

The lattice of Ti6Sn2PbBr36 (F2), in its primitive cell (Å, degrees and fractional coordinates), with the shared sites' fillings Ti 0.667, Sn 0.222, Pb 0.111
I-42m; a 5.580, b 5.580, c 6.737, α 114.5, β 114.5, γ 90.0
Ti/Sn/Pb 0.000 0.000 0.000
Br 0.630 0.630 0.748
Br 0.370 0.882 0.252
Br 0.882 0.370 0.252
Br 0.118 0.118 0.748

The last line of VASP's OSZICAR on the fine mesh, in eV for the primitive cell
O1, 45 atoms: 1 F= -.71401851E+03 E0= -.71401851E+03  d E =-.227006E-27
O2, 45 atoms: 1 F= -.71401607E+03 E0= -.71401607E+03  d E =-.136423E-27
O3, 45 atoms: 1 F= -.71401589E+03 E0= -.71401589E+03  d E =-.173922E-20
O4, 45 atoms: 1 F= -.71401583E+03 E0= -.71401583E+03  d E =-.334459E-51
O5, 45 atoms: 1 F= -.71401399E+03 E0= -.71401399E+03  d E =-.713945E-41
O6, 45 atoms: 1 F= -.71401300E+03 E0= -.71401300E+03  d E =-.208141E-31
F2-1, 45 atoms: 1 F= -.71401229E+03 E0= -.71401229E+03  d E =-.563500E-38
O8, 45 atoms: 1 F= -.71401093E+03 E0= -.71401093E+03  d E =-.501876E-30
O9, 45 atoms: 1 F= -.71401092E+03 E0= -.71401092E+03  d E =-.103136E-20
O10, 45 atoms: 1 F= -.71401075E+03 E0= -.71401075E+03  d E =-.688649E-46
F2-3, 45 atoms: 1 F= -.71400886E+03 E0= -.71400886E+03  d E =-.266597E-30
F2-4, 45 atoms: 1 F= -.71400655E+03 E0= -.71400655E+03  d E =-.738490E-22
O13, 45 atoms: 1 F= -.71400648E+03 E0= -.71400648E+03  d E =-.128484E-22
O14, 45 atoms: 1 F= -.71400589E+03 E0= -.71400589E+03  d E =-.593276E-40
O15, 45 atoms: 1 F= -.71400415E+03 E0= -.71400415E+03  d E =-.807820E-47
O16, 45 atoms: 1 F= -.71400380E+03 E0= -.71400380E+03  d E =-.132440E-36
O17, 45 atoms: 1 F= -.71400374E+03 E0= -.71400374E+03  d E =-.422209E-22
F2-6, 45 atoms: 1 F= -.71400320E+03 E0= -.71400320E+03  d E =-.166457E-14
O19, 45 atoms: 1 F= -.71400284E+03 E0= -.71400284E+03  d E =-.244755E-29
O20, 45 atoms: 1 F= -.71400180E+03 E0= -.71400180E+03  d E =-.783580E-25

Orderings in DFT, in meV per atom from the lowest. Those without an earlier name are named O with their rank
| Ordering | Atoms | Space group | Volume (Å³/atom) | Gap in r²SCAN+rVV10 (eV) | DFT | Predicted with it left out |
| --- | --- | --- | --- | --- | --- | --- |
| O1 | 45 | P1 | 34.78 | 1.950 | 0.00 | −0.01 |
| O2 | 45 | P1 | 34.82 | 1.924 | 0.05 | 0.18 |
| O3 | 45 | P1 | 34.77 | 1.957 | 0.06 | 0.06 |
| O4 | 45 | P1 | 34.77 | 1.814 | 0.06 | 0.02 |
| O5 | 45 | P1 | 34.76 | 1.946 | 0.10 | 0.16 |
| O6 | 45 | P1 | 34.72 | 1.941 | 0.12 | 0.18 |
| F2-1 | 45 | I222 | 34.74 | 1.944 | 0.14 | 0.14 |
| O8 | 45 | P1 | 34.83 | 1.931 | 0.17 | 0.17 |
| O9 | 45 | P1 | 34.85 | 1.940 | 0.17 | 0.22 |
| O10 | 45 | P1 | 34.84 | 1.964 | 0.17 | 0.19 |
| F2-3 | 45 | P1 | 34.67 | 1.925 | 0.21 | 0.21 |
| F2-4 | 45 | P1 | 34.71 | 1.924 | 0.27 | 0.27 |
| O13 | 45 | P1 | 34.88 | 1.963 | 0.27 | 0.24 |
| O14 | 45 | P1 | 34.79 | 1.806 | 0.28 | 0.31 |
| O15 | 45 | Cm | 34.90 | 1.872 | 0.32 | 0.26 |
| O16 | 45 | P1 | 34.78 | 1.909 | 0.33 | 0.30 |
| O17 | 45 | P1 | 34.88 | 1.838 | 0.33 | 0.24 |
| F2-6 | 45 | P1 | 34.87 | 1.940 | 0.34 | 0.34 |
| O19 | 45 | Cm | 34.84 | 1.815 | 0.35 | 0.34 |
| O20 | 45 | P1 | 34.78 | 1.938 | 0.37 | 0.35 |

## The lowest new orderings as DFT relaxed them

## Every temperature

Canonical Monte Carlo (mchammer), cooling 16 boxes of 12×12×12 cells with 1728 shared sites, for about 200 kept sweeps at each temperature. Energies are from the lowest ordering in DFT, and ± is the standard error over the boxes. Vibrations are left out. The random limit has 0.20 meV per atom (its height over that ordering's fitted energy varies by ± 0.02 over refits), and an entropy of 0.1697 k per atom, from which the rest is integrated. Its error grows on cooling, and can take it below zero
| T (K) | Energy (meV/atom) | Heat capacity (k per shared site) | Entropy (k/atom) | Free energy (meV/atom) |
| --- | --- | --- | --- | --- |
| 40000 | 0.20 ± 0.00 | 0.000 ± 0.000 | 0.1697 | −584.87 |
| 16000 | 0.20 ± 0.00 | 0.000 ± 0.000 | 0.1697 | −233.83 |
| 9000 | 0.20 ± 0.00 | 0.000 ± 0.000 | 0.1697 | −131.44 |
| 6000 | 0.20 ± 0.00 | 0.000 ± 0.000 | 0.1697 | −87.56 |
| 4000 | 0.20 ± 0.00 | 0.000 ± 0.000 | 0.1697 | −58.31 |
| 3000 | 0.20 ± 0.00 | 0.000 ± 0.000 | 0.1697 | −43.68 |
| 2400 | 0.20 ± 0.00 | 0.000 ± 0.000 | 0.1697 | −34.91 |
| 2000 | 0.20 ± 0.00 | 0.000 ± 0.000 | 0.1697 | −29.06 |
| 1700 | 0.19 ± 0.00 | 0.000 ± 0.000 | 0.1697 | −24.67 |
| 1450 | 0.19 ± 0.00 | 0.000 ± 0.000 | 0.1697 | −21.01 |
| 1200 | 0.19 ± 0.00 | 0.000 ± 0.000 | 0.1697 | −17.36 |
| 1050 | 0.19 ± 0.00 | 0.000 ± 0.000 | 0.1697 | −15.16 |
| 900 | 0.19 ± 0.00 | 0.000 ± 0.000 | 0.1697 | −12.97 |
| 780 | 0.19 ± 0.00 | 0.001 ± 0.000 | 0.1697 | −11.21 |
| 680 | 0.19 ± 0.00 | 0.001 ± 0.000 | 0.1697 | −9.75 |
| 600 | 0.19 ± 0.00 | 0.001 ± 0.000 | 0.1696 | −8.58 |
| 520 | 0.19 ± 0.00 | 0.001 ± 0.000 | 0.1696 | −7.41 |
| 450 | 0.18 ± 0.00 | 0.002 ± 0.000 | 0.1696 | −6.39 |
| 390 | 0.18 ± 0.00 | 0.002 ± 0.000 | 0.1695 | −5.51 |
| 340 | 0.18 ± 0.00 | 0.003 ± 0.000 | 0.1694 | −4.78 |
| 300 | 0.18 ± 0.00 | 0.004 ± 0.000 | 0.1693 | −4.20 |
| 260 | 0.17 ± 0.00 | 0.006 ± 0.000 | 0.1692 | −3.62 |
| 225 | 0.17 ± 0.00 | 0.007 ± 0.000 | 0.1690 | −3.11 |
| 195 | 0.17 ± 0.00 | 0.010 ± 0.000 | 0.1687 | −2.67 |
| 170 | 0.16 ± 0.00 | 0.014 ± 0.000 | 0.1684 | −2.31 |
| 145 | 0.15 ± 0.00 | 0.019 ± 0.000 | 0.1679 | −1.94 |
| 125 | 0.15 ± 0.00 | 0.028 ± 0.001 | 0.1672 | −1.66 |
| 105 | 0.13 ± 0.00 | 0.044 ± 0.001 | 0.1659 | −1.37 |
| 90 | 0.12 ± 0.00 | 0.071 ± 0.001 | 0.1642 | −1.15 |
| 75 | 0.09 ± 0.00 | 0.188 ± 0.007 | 0.1600 | −0.94 |
| 62 | 0.00 ± 0.00 | 0.471 ± 0.025 | 0.1443 | −0.77 |
| 50 | −0.09 ± 0.00 | 0.364 ± 0.012 | 0.1267 | −0.63 |
| 40 | −0.14 ± 0.00 | 0.275 ± 0.007 | 0.1128 | −0.53 |

Order of Ti/Sn/Pb in those boxes. α is the Warren–Cowley parameter of a shell, with its number of neighbours: negative where unlike neighbours are commoner than by chance. The strongest wave's share of the occupations' variance, and the correlation beyond a quarter of the box along each axis (a root mean square), are near 0 without long-range order
| T (K) | α at 5.58 Å (4) | α at 6.74 Å (8) | α at 7.89 Å (4) | α at 10.38 Å (16) | α at 10.92 Å (2) | Strongest wave | Far along a | Far along b | Far along c |
| --- | --- | --- | --- | --- | --- | --- | --- | --- | --- |
| 40000 | −0.001 | 0.000 | −0.002 | −0.001 | 0.000 | 0.007 | 0.02 | 0.02 | 0.02 |
| 16000 | −0.001 | 0.000 | −0.001 | −0.001 | 0.000 | 0.007 | 0.02 | 0.02 | 0.02 |
| 9000 | 0.000 | 0.000 | −0.001 | 0.000 | 0.000 | 0.006 | 0.02 | 0.02 | 0.02 |
| 6000 | −0.001 | 0.000 | −0.002 | −0.001 | −0.002 | 0.007 | 0.02 | 0.02 | 0.02 |
| 4000 | 0.000 | 0.000 | −0.001 | −0.001 | −0.001 | 0.006 | 0.02 | 0.02 | 0.02 |
| 3000 | 0.001 | 0.000 | −0.002 | 0.000 | 0.000 | 0.006 | 0.02 | 0.02 | 0.02 |
| 2400 | 0.001 | 0.000 | −0.002 | 0.000 | 0.001 | 0.006 | 0.02 | 0.02 | 0.02 |
| 2000 | 0.003 | 0.001 | −0.003 | 0.000 | 0.000 | 0.007 | 0.02 | 0.02 | 0.02 |
| 1700 | 0.002 | 0.001 | −0.004 | 0.000 | 0.000 | 0.007 | 0.02 | 0.02 | 0.02 |
| 1450 | 0.003 | 0.001 | −0.003 | 0.000 | 0.000 | 0.007 | 0.02 | 0.02 | 0.02 |
| 1200 | 0.004 | 0.002 | −0.003 | 0.000 | −0.001 | 0.006 | 0.02 | 0.02 | 0.02 |
| 1050 | 0.004 | 0.002 | −0.005 | 0.000 | 0.000 | 0.007 | 0.02 | 0.02 | 0.02 |
| 900 | 0.005 | 0.003 | −0.004 | 0.000 | −0.001 | 0.007 | 0.02 | 0.02 | 0.02 |
| 780 | 0.006 | 0.003 | −0.005 | 0.000 | −0.001 | 0.007 | 0.02 | 0.02 | 0.02 |
| 680 | 0.007 | 0.004 | −0.006 | 0.000 | 0.000 | 0.007 | 0.02 | 0.02 | 0.02 |
| 600 | 0.007 | 0.004 | −0.007 | 0.000 | 0.000 | 0.007 | 0.02 | 0.02 | 0.02 |
| 520 | 0.009 | 0.005 | −0.007 | 0.001 | 0.000 | 0.007 | 0.02 | 0.02 | 0.02 |
| 450 | 0.011 | 0.006 | −0.008 | 0.001 | 0.000 | 0.007 | 0.02 | 0.02 | 0.02 |
| 390 | 0.012 | 0.007 | −0.009 | 0.001 | 0.000 | 0.007 | 0.02 | 0.02 | 0.02 |
| 340 | 0.015 | 0.008 | −0.011 | 0.002 | −0.001 | 0.007 | 0.02 | 0.02 | 0.02 |
| 300 | 0.015 | 0.009 | −0.011 | 0.002 | 0.001 | 0.007 | 0.02 | 0.02 | 0.02 |
| 260 | 0.018 | 0.011 | −0.014 | 0.002 | 0.001 | 0.007 | 0.02 | 0.02 | 0.02 |
| 225 | 0.022 | 0.013 | −0.014 | 0.003 | 0.001 | 0.007 | 0.02 | 0.02 | 0.02 |
| 195 | 0.025 | 0.016 | −0.016 | 0.004 | 0.003 | 0.007 | 0.02 | 0.02 | 0.02 |
| 170 | 0.029 | 0.019 | −0.018 | 0.004 | 0.003 | 0.007 | 0.02 | 0.02 | 0.02 |
| 145 | 0.034 | 0.024 | −0.018 | 0.006 | 0.004 | 0.007 | 0.02 | 0.02 | 0.02 |
| 125 | 0.040 | 0.029 | −0.019 | 0.007 | 0.008 | 0.007 | 0.02 | 0.02 | 0.02 |
| 105 | 0.051 | 0.038 | −0.019 | 0.012 | 0.011 | 0.008 | 0.02 | 0.02 | 0.02 |
| 90 | 0.063 | 0.048 | −0.017 | 0.016 | 0.017 | 0.008 | 0.02 | 0.02 | 0.02 |
| 75 | 0.086 | 0.072 | −0.003 | 0.030 | 0.033 | 0.011 | 0.02 | 0.02 | 0.02 |
| 62 | 0.162 | 0.151 | 0.070 | 0.099 | 0.103 | 0.031 | 0.04 | 0.04 | 0.03 |
| 50 | 0.237 | 0.227 | 0.140 | 0.166 | 0.172 | 0.047 | 0.06 | 0.06 | 0.05 |
| 40 | 0.291 | 0.282 | 0.186 | 0.212 | 0.215 | 0.058 | 0.07 | 0.07 | 0.06 |

The three sizes side by side, as 6×6×6 / 9×9×9 / 12×12×12 cells, with about 2667 / 898 / 200 kept sweeps at each temperature. A larger box whose energy stays above a smaller one's may have fallen out of equilibrium, and its entropy is then too high
| T (K) | Energy (meV/atom) | Heat capacity (k per shared site) | Strongest wave of Ti/Sn/Pb |
| --- | --- | --- | --- |
| 40000 | 0.20 / 0.20 / 0.20 | 0.00 / 0.00 / 0.00 | 0.04 / 0.01 / 0.01 |
| 16000 | 0.20 / 0.20 / 0.20 | 0.00 / 0.00 / 0.00 | 0.04 / 0.01 / 0.01 |
| 9000 | 0.20 / 0.20 / 0.20 | 0.00 / 0.00 / 0.00 | 0.04 / 0.01 / 0.01 |
| 6000 | 0.20 / 0.20 / 0.20 | 0.00 / 0.00 / 0.00 | 0.04 / 0.01 / 0.01 |
| 4000 | 0.20 / 0.20 / 0.20 | 0.00 / 0.00 / 0.00 | 0.04 / 0.01 / 0.01 |
| 3000 | 0.20 / 0.20 / 0.20 | 0.00 / 0.00 / 0.00 | 0.04 / 0.01 / 0.01 |
| 2400 | 0.20 / 0.20 / 0.20 | 0.00 / 0.00 / 0.00 | 0.04 / 0.01 / 0.01 |
| 2000 | 0.20 / 0.20 / 0.20 | 0.00 / 0.00 / 0.00 | 0.04 / 0.01 / 0.01 |
| 1700 | 0.20 / 0.20 / 0.19 | 0.00 / 0.00 / 0.00 | 0.04 / 0.01 / 0.01 |
| 1450 | 0.20 / 0.20 / 0.19 | 0.00 / 0.00 / 0.00 | 0.04 / 0.01 / 0.01 |
| 1200 | 0.20 / 0.19 / 0.19 | 0.00 / 0.00 / 0.00 | 0.04 / 0.01 / 0.01 |
| 1050 | 0.19 / 0.19 / 0.19 | 0.00 / 0.00 / 0.00 | 0.04 / 0.01 / 0.01 |
| 900 | 0.19 / 0.19 / 0.19 | 0.00 / 0.00 / 0.00 | 0.04 / 0.01 / 0.01 |
| 780 | 0.19 / 0.19 / 0.19 | 0.00 / 0.00 / 0.00 | 0.04 / 0.01 / 0.01 |
| 680 | 0.19 / 0.19 / 0.19 | 0.00 / 0.00 / 0.00 | 0.04 / 0.01 / 0.01 |
| 600 | 0.19 / 0.19 / 0.19 | 0.00 / 0.00 / 0.00 | 0.04 / 0.01 / 0.01 |
| 520 | 0.19 / 0.19 / 0.19 | 0.00 / 0.00 / 0.00 | 0.04 / 0.01 / 0.01 |
| 450 | 0.19 / 0.19 / 0.18 | 0.00 / 0.00 / 0.00 | 0.04 / 0.01 / 0.01 |
| 390 | 0.19 / 0.18 / 0.18 | 0.00 / 0.00 / 0.00 | 0.04 / 0.01 / 0.01 |
| 340 | 0.18 / 0.18 / 0.18 | 0.00 / 0.00 / 0.00 | 0.04 / 0.01 / 0.01 |
| 300 | 0.18 / 0.18 / 0.18 | 0.00 / 0.00 / 0.00 | 0.04 / 0.01 / 0.01 |
| 260 | 0.18 / 0.17 / 0.17 | 0.01 / 0.01 / 0.01 | 0.04 / 0.01 / 0.01 |
| 225 | 0.17 / 0.17 / 0.17 | 0.01 / 0.01 / 0.01 | 0.04 / 0.01 / 0.01 |
| 195 | 0.17 / 0.17 / 0.17 | 0.01 / 0.01 / 0.01 | 0.04 / 0.01 / 0.01 |
| 170 | 0.17 / 0.16 / 0.16 | 0.01 / 0.01 / 0.01 | 0.04 / 0.01 / 0.01 |
| 145 | 0.16 / 0.15 / 0.15 | 0.02 / 0.02 / 0.02 | 0.04 / 0.01 / 0.01 |
| 125 | 0.15 / 0.15 / 0.15 | 0.03 / 0.03 / 0.03 | 0.04 / 0.01 / 0.01 |
| 105 | 0.14 / 0.14 / 0.13 | 0.04 / 0.04 / 0.04 | 0.04 / 0.02 / 0.01 |
| 90 | 0.13 / 0.12 / 0.12 | 0.06 / 0.07 / 0.07 | 0.04 / 0.02 / 0.01 |
| 75 | 0.11 / 0.10 / 0.09 | 0.09 / 0.14 / 0.19 | 0.05 / 0.02 / 0.01 |
| 62 | 0.08 / 0.04 / 0.00 | 0.16 / 0.37 / 0.47 | 0.05 / 0.03 / 0.03 |
| 50 | 0.04 / −0.04 / −0.09 | 0.27 / 0.38 / 0.36 | 0.06 / 0.05 / 0.05 |
| 40 | −0.01 / −0.10 / −0.14 | 0.33 / 0.32 / 0.28 | 0.09 / 0.07 / 0.06 |
